# A search under pressure: Ca5Mg4H14S2

DFT here is VASP in r²SCAN+rVV10.

P2 at 5 GPa, as DFT relaxed it:
Cm; a 18.240, b 3.533, c 9.168, α 90.0, β 109.5, γ 90.0
Ca 2a 0.714 0.500 0.708
Ca 2a 0.567 0.000 0.854
Ca 2a 0.866 0.000 0.150
Ca 2a 0.533 0.000 0.457
Ca 2a 0.843 0.500 0.474
Mg 2a 0.539 0.500 0.162
Mg 2a 0.691 0.000 0.346
Mg 2a 0.698 0.500 0.078
Mg 2a 0.879 0.000 0.801
H 2a 0.631 0.000 0.679
H 2a 0.800 0.000 0.324
H 2a 0.626 0.500 0.464
H 2a 0.675 0.000 0.091
H 2a 0.795 0.500 0.086
H 2a 0.787 0.000 0.859
H 2a 0.585 0.500 0.020
H 2a 0.757 0.000 0.552
H 2a 0.836 0.500 0.704
H 2a 0.907 0.500 0.316
H 2a 0.649 0.500 0.867
H 2a 0.709 0.500 0.297
H 2a 0.585 0.000 0.260
H 2a 0.991 0.000 0.304
S 2a 0.946 0.500 0.002
S 2a 0.966 0.000 0.636
Ca has 7 to 9 H/S at 2.14–2.95 Å; Mg has 5 or 6 H/S at 1.75–2.55 Å.

VASP's OSZICAR for P2 at 5 GPa, and the stress from its OUTCAR, to which the script adds a correction for the finite basis (the Pulay stress):
       N       E                     dE             d eps       ncg     rms          rms(c)
DAV:   1    -0.156287135921E+03   -0.15629E+03   -0.35438E+00  6424   0.896E+00    0.208E+00
DAV:   2    -0.156266942322E+03    0.20194E-01   -0.28066E-01  7408   0.375E+00    0.132E+00
DAV:   3    -0.156250924189E+03    0.16018E-01   -0.39717E-02  7968   0.968E-01    0.111E+00
DAV:   4    -0.156249523636E+03    0.14006E-02   -0.55834E-03  7736   0.373E-01    0.347E-01
DAV:   5    -0.156248285842E+03    0.12378E-02   -0.48265E-03  7400   0.349E-01    0.157E-01
DAV:   6    -0.156248352431E+03   -0.66589E-04   -0.10391E-03  7248   0.166E-01    0.759E-02
DAV:   7    -0.156248356641E+03   -0.42101E-05   -0.15457E-04  6352   0.464E-02    0.421E-02
DAV:   8    -0.156248340152E+03    0.16489E-04   -0.25326E-05  6120   0.278E-02    0.327E-02
DAV:   9    -0.156248333375E+03    0.67768E-05   -0.27903E-05  6296   0.251E-02
   1 F= -.15624833E+03 E0= -.15624833E+03  d E =-.167743E-13
  in kB      47.47890    45.98644    47.52462    -0.00000     0.00000    -0.01338
  external pressure =       47.00 kB  Pullay stress =        0.00 kB

P3 at 5 GPa, as DFT relaxed it:
Cm; a 18.831, b 3.567, c 9.131, α 90.0, β 113.6, γ 90.0
Ca 2a 0.208 0.000 0.721
Ca 2a 0.069 0.500 0.858
Ca 2a 0.366 0.500 0.137
Ca 2a 0.040 0.500 0.450
Ca 2a 0.370 0.500 0.755
Mg 2a 0.042 0.000 0.162
Mg 2a 0.204 0.500 0.372
Mg 2a 0.200 0.000 0.094
Mg 2a 0.371 0.000 0.459
H 2a 0.130 0.500 0.692
H 2a 0.314 0.500 0.366
H 2a 0.122 0.000 0.469
H 2a 0.182 0.500 0.106
H 2a 0.294 0.000 0.095
H 2a 0.285 0.500 0.869
H 2a 0.087 0.000 0.024
H 2a 0.237 0.500 0.590
H 2a 0.328 0.000 0.610
H 2a 0.411 0.000 0.308
H 2a 0.148 0.000 0.877
H 2a 0.212 0.000 0.311
H 2a 0.093 0.500 0.263
H 2a 0.492 0.500 0.293
S 2a 0.444 0.000 0.992
S 2a 0.476 0.500 0.619
Ca has 7 to 9 H/S at 2.14–3.06 Å; Mg has 5 or 6 H/S at 1.77–2.63 Å.

VASP's OSZICAR for P3 at 5 GPa, and the stress from its OUTCAR, to which the script adds a correction for the finite basis (the Pulay stress):
       N       E                     dE             d eps       ncg     rms          rms(c)
DAV:   1    -0.156217448537E+03   -0.15622E+03   -0.35114E+00  6440   0.890E+00    0.210E+00
DAV:   2    -0.156196103054E+03    0.21345E-01   -0.28815E-01  7488   0.378E+00    0.129E+00
DAV:   3    -0.156180445151E+03    0.15658E-01   -0.39965E-02  7848   0.958E-01    0.113E+00
DAV:   4    -0.156178899530E+03    0.15456E-02   -0.58947E-03  7648   0.386E-01    0.317E-01
DAV:   5    -0.156177660388E+03    0.12391E-02   -0.51267E-03  7448   0.365E-01    0.173E-01
DAV:   6    -0.156177699206E+03   -0.38819E-04   -0.88691E-04  7280   0.152E-01    0.821E-02
DAV:   7    -0.156177708133E+03   -0.89268E-05   -0.16431E-04  6424   0.461E-02    0.503E-02
DAV:   8    -0.156177694865E+03    0.13268E-04   -0.21060E-05  5704   0.250E-02    0.339E-02
DAV:   9    -0.156177690601E+03    0.42643E-05   -0.33966E-05  6688   0.314E-02
   1 F= -.15617769E+03 E0= -.15617769E+03  d E =-.569724E-18
  in kB      47.51666    46.19291    47.71384    -0.00000    -0.00000     0.06916
  external pressure =       47.14 kB  Pullay stress =        0.00 kB

P4 at 5 GPa, as DFT relaxed it:
Cm; a 18.591, b 3.451, c 10.108, α 90.0, β 121.8, γ 90.0
Ca 2a 0.756 0.000 0.975
Ca 2a 0.581 0.500 0.638
Ca 2a 0.748 0.000 0.621
Ca 2a 0.255 0.000 0.294
Ca 2a 0.580 0.000 0.986
Mg 2a 0.444 0.000 0.314
Mg 2a 0.585 0.500 0.293
Mg 2a 0.903 0.500 0.973
Mg 2a 0.419 0.000 0.637
H 2a 0.115 0.000 0.144
H 2a 0.383 0.500 0.039
H 2a 0.657 0.500 0.516
H 2a 0.783 0.500 0.828
H 2a 0.537 0.000 0.729
H 2a 0.329 0.000 0.140
H 2a 0.654 0.500 0.923
H 2a 0.487 0.500 0.293
H 2a 0.179 0.500 0.353
H 2a 0.299 0.000 0.553
H 2a 0.217 0.500 0.142
H 2a 0.518 0.000 0.152
H 2a 0.552 0.000 0.483
H 2a 0.671 0.000 0.728
S 2a 0.394 0.500 0.441
S 2a 0.439 0.500 0.832
Ca has 6 or 9 H/S at 2.11–3.03 Å; Mg has 5 or 6 H/S at 1.82–2.59 Å.

VASP's OSZICAR for P4 at 5 GPa, and the stress from its OUTCAR, to which the script adds a correction for the finite basis (the Pulay stress):
       N       E                     dE             d eps       ncg     rms          rms(c)
DAV:   1    -0.156099180972E+03   -0.15610E+03   -0.36265E+00  6656   0.917E+00    0.220E+00
DAV:   2    -0.156073367566E+03    0.25813E-01   -0.29594E-01  7192   0.372E+00    0.131E+00
DAV:   3    -0.156052661952E+03    0.20706E-01   -0.47029E-02  7928   0.109E+00    0.112E+00
DAV:   4    -0.156051964902E+03    0.69705E-03   -0.74970E-03  7472   0.434E-01    0.356E-01
DAV:   5    -0.156050442736E+03    0.15222E-02   -0.47408E-03  7520   0.380E-01    0.177E-01
DAV:   6    -0.156050567257E+03   -0.12452E-03   -0.14648E-03  7216   0.187E-01    0.721E-02
DAV:   7    -0.156050569961E+03   -0.27033E-05   -0.95812E-05  6912   0.446E-02    0.573E-02
DAV:   8    -0.156050551082E+03    0.18878E-04   -0.12112E-05  5064   0.225E-02    0.282E-02
DAV:   9    -0.156050539579E+03    0.11503E-04   -0.55196E-05  7144   0.341E-02    0.437E-02
DAV:  10    -0.156050539859E+03   -0.28074E-06   -0.32254E-06  3808   0.139E-02
   1 F= -.15605054E+03 E0= -.15605054E+03  d E =-.681404E-12
  in kB      47.67869    46.47609    47.56962    -0.00000     0.00000    -0.02842
  external pressure =       47.24 kB  Pullay stress =        0.00 kB

CaS at 5 GPa, as DFT relaxed it:
Fm-3m; a 5.543, b 5.543, c 5.543, α 90.0, β 90.0, γ 90.0
Ca 4a 0.000 0.000 0.000
S 4b 0.500 0.000 0.000
Ca has 6 S at 2.77 Å.

VASP's OSZICAR for CaS at 5 GPa, and the stress from its OUTCAR, to which the script adds a correction for the finite basis (the Pulay stress):
       N       E                     dE             d eps       ncg     rms          rms(c)
DAV:   1    -0.244516970544E+02   -0.24452E+02   -0.41095E-01  1360   0.306E+00    0.132E+00
DAV:   2    -0.244494556634E+02    0.22414E-02   -0.14946E-02  1808   0.460E-01    0.857E-01
DAV:   3    -0.244494646244E+02   -0.89610E-05   -0.27628E-03  1760   0.177E-01    0.165E-01
DAV:   4    -0.244494589383E+02    0.56861E-05   -0.26505E-04  2080   0.539E-02    0.769E-02
DAV:   5    -0.244494594659E+02   -0.52757E-06   -0.89142E-06  1744   0.144E-02    0.168E-02
DAV:   6    -0.244494602361E+02   -0.77017E-06   -0.29244E-06  1792   0.123E-02    0.726E-03
DAV:   7    -0.244494606430E+02   -0.40697E-06   -0.14197E-07  1216   0.160E-03
   1 F= -.24449461E+02 E0= -.24449461E+02  d E =-.208310E-21
  in kB      49.21379    49.21379    49.21379     0.00000     0.00000    -0.00000
  external pressure =       49.21 kB  Pullay stress =        0.00 kB

MgH2 at 5 GPa, as DFT relaxed it:
Pbcn; a 4.353, b 5.205, c 4.758, α 90.0, β 90.0, γ 90.0
Mg 4c 0.500 0.827 0.250
H 8d 0.733 0.898 0.923
Mg has 6 H at 1.85–1.94 Å.

VASP's OSZICAR for MgH2 at 5 GPa, and the stress from its OUTCAR, to which the script adds a correction for the finite basis (the Pulay stress):
       N       E                     dE             d eps       ncg     rms          rms(c)
DAV:   1    -0.465888850804E+02   -0.46589E+02   -0.10002E+00  2256   0.343E+00    0.451E-01
DAV:   2    -0.465909507699E+02   -0.20657E-02   -0.25094E-02  2256   0.568E-01    0.300E-01
DAV:   3    -0.465888840296E+02    0.20667E-02   -0.91237E-03  2336   0.305E-01    0.114E-01
DAV:   4    -0.465886861163E+02    0.19791E-03   -0.37910E-04  2288   0.603E-02    0.512E-02
DAV:   5    -0.465886478521E+02    0.38264E-04   -0.41037E-05  2400   0.204E-02    0.705E-03
DAV:   6    -0.465886484294E+02   -0.57726E-06   -0.52911E-06  1888   0.804E-03
   1 F= -.46588648E+02 E0= -.46588648E+02  d E =-.135883E-22
  in kB      46.32867    46.88156    46.44566     0.00000     0.00000     0.00000
  external pressure =       46.55 kB  Pullay stress =        0.00 kB
